# Searches of neighbouring compositions: CsRbZn3AuH9

DFT here is VASP in r²SCAN+rVV10. “The potential” is a learned interatomic potential.

Cs2Rb2Zn5H15Au, as DFT relaxed it:
P1; a 7.401, b 7.558, c 8.729, α 69.6, β 74.8, γ 66.8
Cs 0.652 0.212 0.303
Cs 0.870 0.863 0.875
Rb 0.273 0.836 0.191
Rb 0.493 0.503 0.719
Zn 0.246 0.326 0.100
Zn 0.141 0.110 0.487
Zn 0.084 0.475 0.549
Zn 0.396 0.001 0.749
Zn 0.009 0.291 0.893
H 0.226 0.553 0.065
H 0.443 0.173 0.025
H 0.252 0.200 0.303
H 0.793 0.281 0.921
H 0.884 0.708 0.488
H 0.330 0.960 0.593
H 0.289 0.502 0.456
H 0.990 0.297 0.570
H 0.058 0.486 0.746
H 0.520 0.150 0.671
H 0.499 0.783 0.865
H 0.172 0.072 0.870
H 0.011 0.985 0.488
H 0.035 0.310 0.073
H 0.686 0.647 0.221
Au 0.792 0.665 0.353
Cs has 9 or 10 H at 3.00–3.57 Å; Rb has 8 or 9 H at 2.75–3.23 Å; Zn has 4 H at 1.58–1.82 Å; Au has 2 H at 1.62–1.68 Å.

The relaxation of Cs2Rb2Zn5H15Au on the coarser k-mesh, printed by the script:
step   energy/eV  volume/Å³  force/(eV/Å)  pressure/GPa  cycles
   1  -231.58401    420.384        0.1834        -0.524      11
   2  -231.58333    412.024         0.186         -0.22      16
   3  -231.61224    416.218        0.0249        -0.065      18

VASP's OSZICAR for Cs2Rb2Zn5H15Au, on the final 4×4×3 k-mesh:
       N       E                     dE             d eps       ncg     rms          rms(c)
DAV:   1    -0.231738300438E+03   -0.23174E+03   -0.50533E+00  9008   0.331E+01    0.535E+01
DAV:   2    -0.231635868633E+03    0.10243E+00   -0.10200E+00  8648   0.241E+01    0.314E+01
DAV:   3    -0.231624588450E+03    0.11280E-01   -0.23564E-01  8920   0.763E+00    0.330E+00
DAV:   4    -0.231620486470E+03    0.41020E-02   -0.47693E-02  8832   0.632E+00    0.118E+00
DAV:   5    -0.231622063577E+03   -0.15771E-02   -0.16801E-02  9912   0.135E+00    0.611E-01
DAV:   6    -0.231622346224E+03   -0.28265E-03   -0.40219E-03  9816   0.559E-01    0.837E-01
DAV:   7    -0.231622462293E+03   -0.11607E-03   -0.11468E-03  9888   0.325E-01    0.597E-01
DAV:   8    -0.231622490017E+03   -0.27724E-04   -0.42137E-04  9792   0.262E-01    0.202E-01
DAV:   9    -0.231622499238E+03   -0.92208E-05   -0.12513E-04  9664   0.159E-01    0.471E-02
DAV:  10    -0.231622502545E+03   -0.33069E-05   -0.33525E-05  6424   0.954E-02
   1 F= -.23162250E+03 E0= -.23162250E+03  d E =-.117712E-13

Cs2Rb2Zn5H16Au2, as DFT relaxed it:
P1; a 7.155, b 7.557, c 9.463, α 87.1, β 70.5, γ 67.6
Cs 0.398 0.640 0.707
Cs 0.593 0.975 0.894
Rb 0.992 0.531 0.190
Rb 0.485 0.175 0.427
Zn 0.998 0.027 0.027
Zn 0.981 0.800 0.496
Zn 0.051 0.277 0.823
Zn 0.400 0.644 0.297
Zn 0.935 0.162 0.571
H 0.200 0.593 0.442
H 0.053 0.267 0.647
H 0.408 0.510 0.149
H 0.013 0.926 0.623
H 0.980 0.828 0.003
H 0.066 0.208 0.394
H 0.208 0.371 0.839
H 0.739 0.528 0.914
H 0.405 0.872 0.244
H 0.132 0.118 0.110
H 0.167 0.040 0.850
H 0.700 0.170 0.118
H 0.592 0.542 0.361
H 0.679 0.242 0.635
H 0.920 0.916 0.334
H 0.763 0.767 0.565
Au 0.128 0.996 0.271
Au 0.682 0.374 0.033
Cs has 8 or 10 H at 2.87–3.36 Å; Rb has 7 or 8 H at 2.75–3.26 Å; Zn has 3 or 4 H at 1.59–1.88 Å; Au has 3 or 4 H at 1.64–1.84 Å.

The relaxation of Cs2Rb2Zn5H16Au2 on the coarser k-mesh, printed by the script:
step   energy/eV  volume/Å³  force/(eV/Å)  pressure/GPa  cycles
   1  -284.10828    444.534        0.2027        -0.328      16
   2  -284.09971    435.698        0.2065        -0.077      16
   3  -284.13457    444.074        0.0159        -0.052      20

VASP's OSZICAR for Cs2Rb2Zn5H16Au2, on the final 4×4×3 k-mesh:
       N       E                     dE             d eps       ncg     rms          rms(c)
DAV:   1    -0.284445796133E+03   -0.28445E+03   -0.51538E+00  9456   0.560E+01    0.240E+01
DAV:   2    -0.284142065367E+03    0.30373E+00   -0.15862E+00  9520   0.383E+01    0.190E+01
DAV:   3    -0.284164312531E+03   -0.22247E-01   -0.63888E-01 10320   0.153E+01    0.283E+00
DAV:   4    -0.284135074707E+03    0.29238E-01   -0.21373E-01 10160   0.118E+01    0.404E+00
DAV:   5    -0.284140028120E+03   -0.49534E-02   -0.70127E-02 10760   0.309E+00    0.148E+00
DAV:   6    -0.284139830800E+03    0.19732E-03   -0.16612E-02 10584   0.202E+00    0.144E+00
DAV:   7    -0.284140371407E+03   -0.54061E-03   -0.54887E-03 10856   0.540E-01    0.134E+00
DAV:   8    -0.284140804909E+03   -0.43350E-03   -0.26874E-03 10416   0.101E+00    0.413E-01
DAV:   9    -0.284140597000E+03    0.20791E-03   -0.94463E-04 10384   0.784E-01    0.342E-01
DAV:  10    -0.284140579783E+03    0.17217E-04   -0.36595E-04 10664   0.220E-01    0.244E-01
DAV:  11    -0.284140572262E+03    0.75216E-05   -0.11153E-04 10136   0.974E-02    0.152E-01
DAV:  12    -0.284140543209E+03    0.29052E-04   -0.50457E-05  7224   0.156E-01    0.130E-01
DAV:  13    -0.284140504260E+03    0.38949E-04   -0.90741E-05  9160   0.147E-01    0.162E-02
DAV:  14    -0.284140507223E+03   -0.29632E-05   -0.19907E-05  5392   0.556E-02
   1 F= -.28414051E+03 E0= -.28414051E+03  d E =-.591171E-26

CsRbZn4H11Au, as DFT relaxed it:
Pm; a 4.770, b 5.875, c 9.586, α 90.0, β 103.6, γ 90.0
Cs 1b 0.510 0.500 0.483
Rb 1b 0.778 0.500 0.044
Zn 1a 0.231 0.000 0.073
Zn 2c 0.149 0.775 0.803
Zn 1a 0.849 0.000 0.272
H 2c 0.269 0.754 0.993
H 2c 0.933 0.754 0.337
H 2c 0.480 0.746 0.763
H 1a 0.474 0.000 0.227
H 1a 0.374 0.000 0.454
H 1a 0.491 0.000 0.523
H 1b 0.045 0.500 0.764
H 1a 0.897 0.000 0.098
Au 1a 0.688 0.000 0.769
Cs has 11 H at 2.97–3.25 Å; Rb has 11 H at 2.80–3.23 Å; Zn has 3 or 4 H at 1.59–1.78 Å; Au has 2 H at 1.79 Å; H–H contacts of 0.76 Å.

The relaxation of CsRbZn4H11Au on the coarser k-mesh, printed by the script:
step   energy/eV  volume/Å³  force/(eV/Å)  pressure/GPa  cycles
   1  -164.90309    261.964        0.2093        -0.553      11
   2  -164.90034    256.755        0.2113        -0.164      17
   3  -164.93114    260.952          0.06        -0.025      17
   4  -164.93247     261.13         0.013        -0.075      22

VASP's OSZICAR for CsRbZn4H11Au, on the final 5×4×3 k-mesh:
       N       E                     dE             d eps       ncg     rms          rms(c)
DAV:   1    -0.165080051239E+03   -0.16508E+03   -0.32901E+00  6304   0.416E+01    0.286E+01
DAV:   2    -0.164950568757E+03    0.12948E+00   -0.92079E-01  6120   0.305E+01    0.179E+01
DAV:   3    -0.164947257838E+03    0.33109E-02   -0.23860E-01  5952   0.852E+00    0.381E+00
DAV:   4    -0.164939948965E+03    0.73089E-02   -0.51507E-02  5872   0.991E+00    0.100E+00
DAV:   5    -0.164941320336E+03   -0.13714E-02   -0.15703E-02  6824   0.135E+00    0.255E-01
DAV:   6    -0.164941406997E+03   -0.86661E-04   -0.22335E-03  6744   0.798E-01    0.420E-01
DAV:   7    -0.164941408280E+03   -0.12834E-05   -0.59737E-04  6784   0.405E-01    0.216E-01
DAV:   8    -0.164941429409E+03   -0.21128E-04   -0.24549E-04  6664   0.259E-01    0.256E-01
DAV:   9    -0.164941429785E+03   -0.37696E-06   -0.62673E-05  6416   0.173E-01    0.123E-01
DAV:  10    -0.164941428789E+03    0.99653E-06   -0.10414E-05  3648   0.774E-02
   1 F= -.16494143E+03 E0= -.16494143E+03  d E =-.100384E-40

H, as DFT relaxed it:
I4/mmm; a 3.337, b 3.337, c 4.481, α 90.0, β 90.0, γ 90.0
H 4e 0.000 0.000 0.917
H–H contacts of 0.74 Å.

The relaxation of H on the coarser k-mesh, printed by the script:
step  energy/eV  volume/Å³  force/(eV/Å)  pressure/GPa  cycles
   1   -6.82535      23.56        0.0418        -0.071       6
   2   -6.82517     23.091        0.0496        -0.036       6
   3   -6.82555     24.623        0.0082        -0.163       8
   4   -6.82559     25.058        0.0033        -0.183      10
   5   -6.82563     25.383        0.0002        -0.197       8
   6   -6.82574     25.602        0.0082        -0.185       7
   7   -6.82579     25.501             0          -0.2       7
   8   -6.82585     25.142        0.0129        -0.216       7
   9   -6.82586     24.956        0.0004         -0.19       6

VASP's OSZICAR for H, on the final 12×12×14 k-mesh:
       N       E                     dE             d eps       ncg     rms          rms(c)
DAV:   1    -0.682567062122E+01   -0.68257E+01   -0.37428E-02 14716   0.824E-01    0.790E-02
DAV:   2    -0.682577607924E+01   -0.10546E-03   -0.33707E-04 18918   0.681E-02    0.543E-02
DAV:   3    -0.682588349948E+01   -0.10742E-03   -0.19390E-04 15118   0.629E-02    0.107E-02
DAV:   4    -0.682587500511E+01    0.84944E-05   -0.16418E-05 15070   0.179E-02    0.649E-03
DAV:   5    -0.682587942151E+01   -0.44164E-05   -0.47685E-06 16522   0.105E-02    0.102E-03
DAV:   6    -0.682587900385E+01    0.41766E-06   -0.10377E-07 16858   0.145E-03
   1 F= -.68258790E+01 E0= -.68258790E+01  d E =-.757493E-16

Zn3Au2, as DFT relaxed it:
Cmcm; a 13.805, b 4.865, c 4.506, α 90.0, β 90.0, γ 90.0
Zn 8g 0.702 0.180 0.250
Zn 4c 0.000 0.308 0.750
Au 8g 0.896 0.800 0.750
Zn has 12 neighbours at 2.68–2.93 Å; Au has 12 neighbours at 2.68–2.98 Å.

The relaxation of Zn3Au2 on the coarser k-mesh, printed by the script:
step   energy/eV  volume/Å³  force/(eV/Å)  pressure/GPa  cycles
   1  -250.71638    153.567        0.1507        -1.694      12
   2  -250.74304    151.226        0.0137         0.105      15
   3  -250.74324    151.314        0.0021         0.104      24

VASP's OSZICAR for Zn3Au2, on the final 8×7×5 k-mesh:
       N       E                     dE             d eps       ncg     rms          rms(c)
DAV:   1    -0.250823788445E+03   -0.25082E+03   -0.23748E+00 25544   0.572E+01    0.839E+00
DAV:   2    -0.250763805916E+03    0.59983E-01   -0.11460E+00 26624   0.425E+01    0.539E+00
DAV:   3    -0.250775543784E+03   -0.11738E-01   -0.15821E-01 27968   0.133E+01    0.143E+00
DAV:   4    -0.250777086090E+03   -0.15423E-02   -0.53385E-02 24088   0.101E+01    0.162E-01
DAV:   5    -0.250778263656E+03   -0.11776E-02   -0.17244E-02 23736   0.401E+00    0.141E-01
DAV:   6    -0.250778825225E+03   -0.56157E-03   -0.81110E-03 17456   0.253E+00    0.872E-02
DAV:   7    -0.250778816165E+03    0.90609E-05   -0.19239E-03 21144   0.128E+00    0.438E-02
DAV:   8    -0.250778884818E+03   -0.68654E-04   -0.78330E-04 24720   0.483E-01    0.708E-02
DAV:   9    -0.250778899581E+03   -0.14763E-04   -0.38405E-05 18984   0.807E-02    0.852E-02
DAV:  10    -0.250778892500E+03    0.70815E-05   -0.16763E-05 14376   0.140E-01    0.713E-02
DAV:  11    -0.250778854242E+03    0.38258E-04   -0.11478E-05 13808   0.179E-01    0.242E-02
DAV:  12    -0.250778851829E+03    0.24128E-05   -0.28536E-06 10664   0.299E-02
   1 F= -.25077885E+03 E0= -.25077284E+03  d E =-.120226E-01

The lowest states of the two searches for Cs2Rb2Zn5H16Au2, in the potential:
group  atoms  Å³/atom  meV/atom
P1        27    16.46       0.0
P1        27    16.45       0.3
P1        54    16.49       0.3
P1        54    16.53       0.6
P1        27    16.52       0.9
P1        54    16.53       0.9
P1        54    16.46      13.6
P1        54    16.46      14.2
P1        27    17.50      14.5
P1        54    16.50      15.7
P1        54    17.46      15.9
P1        54    16.48      15.9

The lowest of them:
P1; a 7.152, b 7.559, c 9.484, α 86.8, β 70.3, γ 67.5
Cs 0.394 0.642 0.706
Cs 0.592 0.978 0.895
Rb 0.994 0.527 0.189
Rb 0.486 0.177 0.426
Zn 0.999 0.023 0.028
Zn 0.976 0.800 0.497
Zn 0.051 0.279 0.824
Zn 0.400 0.643 0.296
Zn 0.936 0.165 0.570
H 0.197 0.592 0.443
H 0.057 0.268 0.646
H 0.407 0.508 0.149
H 0.012 0.926 0.625
H 0.981 0.822 0.004
H 0.074 0.208 0.390
H 0.210 0.372 0.843
H 0.739 0.525 0.915
H 0.405 0.873 0.243
H 0.135 0.114 0.110
H 0.166 0.039 0.849
H 0.699 0.168 0.117
H 0.595 0.539 0.360
H 0.677 0.246 0.632
H 0.922 0.919 0.332
H 0.752 0.773 0.568
Au 0.129 0.998 0.274
Au 0.681 0.372 0.034
Cs has 8 or 10 H at 2.86–3.35 Å; Rb has 7 or 8 H at 2.74–3.28 Å; Zn has 3 or 4 H at 1.60–1.90 Å; Au has 3 or 4 H at 1.64–1.82 Å.

The lowest states of the two searches for CsRbZn4H11Au, in the potential:
group  atoms  Å³/atom  meV/atom
Pm        18    14.55       0.0
P1        18    14.61       2.0
P1        18    14.43       3.1
Cm        36    14.66       3.8
Pm        36    15.16       3.8
P1        36    14.87       4.3
P1        36    14.23       4.4
Cm        36    14.64       4.8
P1        36    14.75       5.1
P1        36    14.74       5.1
P1        36    14.72       5.1
P1        36    14.79       5.1

The lowest of them:
Pm; a 4.726, b 5.870, c 9.710, α 90.0, β 103.5, γ 90.0
Cs 1b 0.512 0.500 0.488
Rb 1b 0.779 0.500 0.049
Zn 1a 0.226 0.000 0.071
Zn 2c 0.148 0.776 0.802
Zn 1a 0.841 0.000 0.271
H 2c 0.266 0.751 0.992
H 2c 0.933 0.751 0.337
H 2c 0.494 0.740 0.768
H 1a 0.462 0.000 0.227
H 1a 0.383 0.000 0.452
H 1a 0.505 0.000 0.518
H 1b 0.046 0.500 0.758
H 1a 0.886 0.000 0.096
Au 1a 0.678 0.000 0.773
Cs has 11 H at 2.95–3.19 Å; Rb has 10 H at 2.78–3.09 Å; Zn has 3 or 4 H at 1.61–1.80 Å; Au has 2 H at 1.75 Å; H–H contacts of 0.75 Å.

The lowest states of the two searches for CsRb2Zn5H15Au2, in the potential:
group  atoms  Å³/atom  meV/atom
P1        50    16.05       0.0
P1        50    16.64       0.4
P1        50    15.99       0.7
P1        50    16.24       0.8
P1        50    15.96       1.0
P1        50    15.76       1.1
P1        50    15.38      13.2
P1        50    15.49      13.4
P1        50    15.40      13.5
P1        50    15.57      13.7
P1        50    15.35      14.1
P1        50    15.36      14.8

The lowest of them:
P1; a 6.831, b 6.978, c 17.344, α 94.2, β 100.0, γ 97.9
Cs 0.694 0.032 0.299
Cs 0.060 0.269 0.688
Rb 0.638 0.870 0.731
Rb 0.704 0.510 0.866
Rb 0.987 0.454 0.045
Rb 0.280 0.398 0.225
Zn 0.037 0.944 0.019
Zn 0.375 0.188 0.992
Zn 0.727 0.894 0.081
Zn 0.370 0.903 0.100
Zn 0.749 0.592 0.190
Zn 0.078 0.892 0.174
Zn 0.336 0.797 0.946
Zn 0.017 0.104 0.891
Zn 0.369 0.095 0.845
Zn 0.147 0.696 0.793
H 0.347 0.737 0.370
H 0.622 0.834 0.534
H 0.115 0.032 0.259
H 0.013 0.660 0.204
H 0.867 0.605 0.607
H 0.853 0.147 0.494
H 0.905 0.613 0.746
H 0.431 0.168 0.762
H 0.537 0.407 0.412
H 0.268 0.139 0.455
H 0.984 0.448 0.344
H 0.895 0.743 0.412
H 0.202 0.879 0.613
H 0.820 0.329 0.196
H 0.256 0.485 0.530
H 0.567 0.261 0.606
H 0.049 0.402 0.374
H 0.940 0.794 0.452
H 0.236 0.099 0.412
H 0.592 0.465 0.385
H 0.262 0.540 0.569
H 0.539 0.252 0.645
H 0.204 0.933 0.578
H 0.110 0.956 0.805
H 0.267 0.671 0.716
H 0.684 0.620 0.278
H 0.544 0.899 0.535
H 0.276 0.776 0.339
H 0.837 0.583 0.563
H 0.867 0.253 0.490
Au 0.492 0.567 0.055
Au 0.624 0.234 0.119
Au 0.683 0.007 0.937
Au 0.236 0.441 0.896
Cs has 8 or 9 H at 2.84–3.38 Å; Rb has 2 to 9 H at 2.67–3.26 Å; Zn has 1 to 4 H at 1.66–4.49 Å; Au has 1 to 4 H at 1.73–4.13 Å; H–H contacts of 0.74–0.75 Å.

The lowest states of the two searches for Cs2RbZn5H15Au2, in the potential:
group  atoms  Å³/atom  meV/atom
P1        25    16.12       0.0
P1        25    15.62       1.0
P1        25    15.56       1.7
P1        25    16.13       2.4
P1        50    16.13       2.5
P1        25    16.11       2.5
P1        50    15.76       7.0
P1        50    16.34       7.2
P1        50    15.64       7.5
P1        50    16.18       7.8
P1        50    16.24       7.8
P1        50    16.36       7.9

The lowest of them:
P1; a 6.710, b 7.335, c 8.974, α 88.2, β 78.9, γ 68.5
Cs 0.822 0.992 0.480
Cs 0.613 0.513 0.131
Rb 0.369 0.722 0.739
Zn 0.196 0.084 0.078
Zn 0.622 0.040 0.936
Zn 0.987 0.418 0.680
Zn 0.289 0.238 0.825
Zn 0.265 0.174 0.391
H 0.627 0.677 0.430
H 0.812 0.266 0.747
H 0.033 0.349 0.495
H 0.032 0.666 0.179
H 0.263 0.402 0.692
H 0.517 0.031 0.768
H 0.466 0.924 0.052
H 0.385 0.282 0.978
H 0.263 0.584 0.442
H 0.832 0.645 0.714
H 0.727 0.594 0.444
H 0.275 0.682 0.435
H 0.458 0.254 0.334
H 0.313 0.964 0.473
H 0.106 0.176 0.255
Au 0.948 0.145 0.882
Au 0.960 0.853 0.070
Cs has 8 or 12 H at 2.92–3.48 Å; Rb has 8 H at 2.75–3.17 Å; Zn has 2 to 4 H at 1.60–1.90 Å; Au has 1 H at 1.63–1.69 Å; H–H contacts of 0.75 Å.

The lowest states of the two searches for Cs2Rb2Zn5H15Au, in the potential:
group  atoms  Å³/atom  meV/atom
P1        25    16.82       0.0
P1        50    17.04       0.1
P1        50    16.95       0.4
P1        50    17.05       0.5
P1        50    17.06       0.7
P1        50    17.05       1.1
P1        50    17.50       9.4
P1        25    17.56       9.5
P-1       50    16.87       9.6
P1        50    17.23       9.8
P1        50    17.68      10.1
P1        50    17.29      10.1

The lowest of them:
P1; a 7.452, b 7.565, c 8.738, α 69.4, β 75.0, γ 67.1
Cs 0.652 0.213 0.304
Cs 0.868 0.866 0.873
Rb 0.280 0.833 0.187
Rb 0.494 0.502 0.724
Zn 0.245 0.325 0.101
Zn 0.143 0.108 0.485
Zn 0.083 0.482 0.549
Zn 0.396 0.000 0.750
Zn 0.007 0.288 0.896
H 0.223 0.556 0.061
H 0.442 0.174 0.022
H 0.261 0.202 0.305
H 0.791 0.275 0.923
H 0.881 0.712 0.482
H 0.328 0.952 0.597
H 0.288 0.511 0.458
H 0.999 0.296 0.570
H 0.051 0.489 0.749
H 0.517 0.154 0.668
H 0.504 0.781 0.868
H 0.172 0.070 0.870
H 0.010 0.987 0.482
H 0.036 0.300 0.078
H 0.684 0.643 0.222
Au 0.790 0.665 0.351
Cs has 9 H at 2.95–3.44 Å; Rb has 8 or 9 H at 2.72–3.28 Å; Zn has 4 H at 1.59–1.82 Å; Au has 2 H at 1.62–1.67 Å.

The lowest states of the two searches for CsRbZn4H12Au2, in the potential:
group  atoms  Å³/atom  meV/atom
P1        40    16.04       0.0
P1        40    16.08       0.1
P1        40    16.02       0.4
P1        40    16.25       1.1
P1        40    16.16       1.1
P1        40    16.18       1.2
P1        40    14.91      12.1
P1        40    14.17      14.4
P1        40    14.12      15.9
P1        40    14.20      17.6
P1        40    15.07      17.9
P1        40    14.33      18.8

The lowest of them:
P1; a 4.460, b 4.592, c 31.380, α 93.5, β 90.7, γ 90.0
Cs 0.110 0.084 0.866
Cs 0.284 0.473 0.630
Rb 0.763 0.308 0.396
Rb 0.132 0.669 0.100
Zn 0.276 0.825 0.533
Zn 0.123 0.046 0.006
Zn 0.623 0.657 0.009
Zn 0.272 0.318 0.489
Zn 0.772 0.941 0.488
Zn 0.619 0.152 0.962
Zn 0.615 0.640 0.922
Zn 0.780 0.974 0.574
H 0.100 0.969 0.701
H 0.741 0.372 0.708
H 0.264 0.755 0.393
H 0.674 0.704 0.183
H 0.138 0.616 0.242
H 0.283 0.169 0.167
H 0.149 0.162 0.180
H 0.244 0.712 0.255
H 0.671 0.567 0.169
H 0.786 0.002 0.628
H 0.717 0.511 0.721
H 0.211 0.965 0.719
H 0.657 0.211 0.240
H 0.617 0.719 0.326
H 0.221 0.101 0.328
H 0.292 0.517 0.794
H 0.652 0.911 0.787
H 0.632 0.214 0.103
H 0.608 0.604 0.868
H 0.673 0.038 0.774
H 0.176 0.499 0.777
H 0.221 0.231 0.315
H 0.750 0.696 0.312
H 0.763 0.123 0.252
Au 0.118 0.523 0.963
Au 0.776 0.457 0.532
Au 0.269 0.812 0.447
Au 0.627 0.165 0.049
Cs has 10 H at 3.10–3.53 Å; Rb has 11 or 12 H at 3.03–3.55 Å; Zn has 1 to 3 H at 1.68–4.40 Å; Au has 1 or 2 H at 1.71–3.78 Å; H–H contacts of 0.74–0.75 Å.
